# Phonons of S942 in DFT: CeTm3Ga2

Calculated with VASP (r²SCAN+rVV10) and phonopy.

## The displacements

| Run | Atom | Displacement (Å) | Energy above the undisplaced cell (meV) | Restoring force over displacement (eV/Å²) | Electronic steps |
| --- | --- | --- | --- | --- | --- |
| 1 | Ga 1 | 0.0137 0.0110 −0.0096 | 0.81 | 4.210 | 42 |
| 2 | Ga 9 | 0.0137 0.0110 −0.0096 | 0.96 | 4.346 | 40 |
| 3 | Ce 17 | −0.0106 −0.0170 0.0000 | 0.90 | 4.397 | 47 |
| 4 | Ce 17 | 0.0116 0.0000 −0.0163 | 0.92 | 4.557 | 65 |
| 5 | Tm 25 | 0.0137 0.0110 −0.0096 | 1.34 | 4.833 | 45 |
| 6 | Tm 33 | 0.0137 0.0110 −0.0096 | 1.20 | 5.755 | 49 |
| 7 | Tm 41 | −0.0106 −0.0170 0.0000 | 0.84 | 4.195 | 42 |
| 8 | Tm 41 | 0.0116 0.0000 −0.0163 | 0.87 | 4.259 | 40 |
| 9 | Ga 1 | −0.0137 −0.0110 0.0096 | 0.86 | 4.106 | 41 |
| 10 | Ga 9 | −0.0137 −0.0110 0.0096 | 0.87 | 4.417 | 41 |
| 11 | Tm 25 | −0.0137 −0.0110 0.0096 | 0.64 | 4.871 | 45 |
| 12 | Tm 33 | −0.0137 −0.0110 0.0096 | 1.15 | 5.775 | 41 |
| 13 | Ce 17 | 0.0106 0.0170 0.0000 | 0.90 | 4.445 | 56 |
| 14 | Ce 17 | −0.0116 0.0000 0.0163 | 0.92 | 4.562 | 51 |
| 15 | Tm 41 | 0.0106 0.0170 0.0000 | 0.85 | 4.193 | 42 |
| 16 | Tm 41 | −0.0116 0.0000 0.0163 | 0.86 | 4.261 | 39 |

## The run that the report quotes

```
DAV:  35    -0.128182399585E+04   -0.41952E-04   -0.85819E-05 22544   0.194E-02    0.576E-02
DAV:  36    -0.128182401261E+04   -0.16758E-04   -0.20197E-05 21472   0.119E-02    0.503E-02
DAV:  37    -0.128182402282E+04   -0.10214E-04   -0.13961E-05 21528   0.873E-03    0.303E-02
DAV:  38    -0.128182402962E+04   -0.67974E-05   -0.13949E-05 21264   0.971E-03    0.186E-02
DAV:  39    -0.128182403589E+04   -0.62698E-05   -0.39188E-06 18064   0.555E-03    0.140E-02
DAV:  40    -0.128182403866E+04   -0.27774E-05   -0.19538E-06 16456   0.460E-03    0.105E-02
DAV:  41    -0.128182403996E+04   -0.12983E-05   -0.15524E-06 15408   0.361E-03
   1 F= -.12818240E+04 E0= -.12817509E+04  d E =-.146300E+00  mag=    17.7934
```

```
  FREE ENERGIE OF THE ION-ELECTRON SYSTEM (eV)
  ---------------------------------------------------
  free  energy   TOTEN  =     -1281.82403996 eV

  energy  without entropy=    -1281.67773988  energy(sigma->0) =    -1281.75088992
 POSITION                                       TOTAL-FORCE (eV/Angst)
 -----------------------------------------------------------------------------------
      7.95166      0.00000     -1.42008         0.000671      0.000227     -0.004316
      7.95166     -5.09541     -1.42008        -0.000053     -0.000372     -0.004184
      1.59033      0.00000     -1.42008         0.000257      0.000341      0.023028
      1.59033     -5.09541     -1.42008        -0.000057      0.000054     -0.004398
      4.77100      0.00000      1.42008        -0.008630     -0.002542      0.006736
      4.77100     -5.09541      1.42008        -0.000211      0.000801      0.004444
     11.13232      0.00000      1.42008        -0.009640     -0.002535      0.006264
     -1.59033     -5.09541      1.42008         0.000279     -0.000375      0.004477
      4.77100     -2.54770      5.99293        -0.000745     -0.000158     -0.000879
     -1.59033     -7.64311     -2.88694         0.000054      0.000763      0.001029
      4.77100     -2.54770     -2.88694         0.000647     -0.001317     -0.000212
      4.77100     -7.64311     -2.88694        -0.000130     -0.000369      0.000359
      1.59033     -2.54770      2.88694         0.000190     -0.033355      0.020169
      1.59033     -7.64311      2.88694         0.000899      0.000163     -0.000735
      7.95166     -2.54770      2.88694         0.000889      0.000168      0.000064
      1.59033     -7.64311     -5.99293         0.000028     -0.010385     -0.006670
      3.18066      0.00000      4.43994         0.001459      0.001020      0.001167
      3.18066     -5.09541      4.43994        -0.000669     -0.000983      0.000517
      3.18066      0.00000     -4.43994        -0.000302     -0.000001      0.001515
      3.18066     -5.09541     -4.43994         0.000088     -0.000610     -0.000142
      6.36133      0.00000      4.43994        -0.002097      0.000033      0.000444
      0.00000     -5.09541     -4.43994        -0.000171      0.000045      0.000170
      6.36133      0.00000     -4.43994        -0.010163      0.001053      0.019322
      0.00000     -5.09541      4.43994         0.000667     -0.001687      0.000973
      7.95166     -2.54770     -2.95413         0.000392     -0.000021      0.025107
      1.59033     -7.64311      5.92574         0.000265      0.000055      0.026022
      1.59033     -2.54770     -2.95413         0.000266     -0.000832      0.025829
      1.59033     -7.64311     -2.95413         0.000386     -0.000663      0.025531
      4.77100     -2.54770      2.95413        -0.000508      0.001354     -0.026052
      4.77100     -7.64311      2.95413        -0.000119     -0.000277     -0.024956
      4.77100     -2.54770     -5.92574         0.000149      0.001133     -0.025682
     -1.59033     -7.64311      2.95413        -0.000170     -0.000390     -0.025261
      1.57662     -0.01098      1.48331         0.046869      0.087997     -0.062825
      1.59033     -5.09541      1.47374         0.000109      0.000714      0.011498
      7.95166      0.00000      1.47374         0.001067     -0.000984      0.010962
      7.95166     -5.09541      1.47374         0.000121      0.000061      0.010916
     11.13232      0.00000     -1.47374        -0.000396      0.000059     -0.011339
     -1.59033     -5.09541     -1.47374        -0.000005     -0.000084     -0.010771
      4.77100      0.00000     -1.47374        -0.000703      0.000062     -0.010823
      4.77100     -5.09541     -1.47374         0.000333      0.000368     -0.010794
      0.00000     -2.54770      0.00000        -0.008901     -0.012855     -0.012147
      0.00000     -7.64311     -0.00000        -0.001051     -0.000825      0.000730
      6.36133     -2.54770      0.00000        -0.001369     -0.000883     -0.000262
      6.36133     -7.64311     -0.00000         0.009541     -0.005035      0.002560
      9.54199     -2.54770     -0.00000        -0.001547     -0.000633     -0.000357
     -3.18066     -7.64311      0.00000        -0.017143     -0.023661      0.013264
      3.18066     -2.54770     -0.00000         0.001002      0.006442     -0.000939
      3.18066     -7.64311      0.00000        -0.001847     -0.001082      0.000648
 -----------------------------------------------------------------------------------
    total drift:                                0.000000      0.000015      0.000013
```

## Frequencies at the wave vectors that the supercell holds, in THz

(0.500, 0.000, 0.000): 0.38i 0.88 1.17 1.33 1.37 1.39 1.48 1.61 1.68 1.77 2.02 2.42 2.47 2.50 2.57 2.70 2.81 2.90 2.93 3.08 3.16 3.33 3.51 3.56 3.65 3.66 3.74 3.98 4.27 4.28 4.51 4.60 4.61 4.73 5.01 5.05

(0.250, 0.500, 0.500): 0.88 0.88 1.31 1.31 1.82 1.82 1.99 1.99 2.11 2.11 2.32 2.32 2.60 2.60 2.84 2.84 3.01 3.01 3.15 3.15 3.25 3.25 3.43 3.43 3.57 3.57 3.58 3.58 4.33 4.33 4.43 4.43 4.86 4.86 5.05 5.05
